# Thermal conductivity of the lattice: RbXeF3, polymorph S5

The DFT runs are in VASP (r²SCAN+rVV10).

The nominal charges in RbXeF3 are Rb +1, Xe +2 and F -1.

Thermal conductivity of the lattice of polymorph S5, from three-phonon and isotope scattering in the learned potential (phono3py, relaxation times, with the terms between branches)
| T (K) | Mean over directions (W/(m K)) | Share from coherence between branches |
| --- | --- | --- |
| 100 | 1.53 | 13% |
| 200 | 1.12 | 22% |
| 300 | 0.992 | 27% |
| 600 | 0.733 | 39% |
| 900 | 0.605 | 48% |

At 300 K, in W/(m K)
| Mean | Error bar | Along a | Along b | Along c | Mean with 30 nm grains |
| --- | --- | --- | --- | --- | --- |
| 0.99 | ±0.07 | 0.468 | 1.03 | 1.48 | 0.837 |

Sources of the error bar of S5, added in quadrature
| Source | Arithmetic | Change (W/(m K)) |
| --- | --- | --- |
| Mesh | 0.993 − 0.992 | 0.001 |
| Range of the constants | 1.026 − 0.993 | 0.033 |
| The potential against DFT, in the particle part | 0.724 × (0.92²/0.98^3.5 − 1) | −0.066 |
| The potential against DFT, in the coherence | 0.268 × (1/√0.98 − 1) | 0.003 |

Diffusivity κ/C and effusivity √(κC) of S5, from the mean conductivity and the harmonic heat capacity
| T (K) | κ (W/(m K)) | C (MJ/(m³ K)) | Diffusivity (mm²/s) | Effusivity (W √s/(m² K)) |
| --- | --- | --- | --- | --- |
| 100 | 1.53 | 1.25 | 1.23 | 1380 |
| 300 | 0.992 | 1.75 | 0.566 | 1320 |
| 600 | 0.733 | 1.87 | 0.392 | 1170 |

The modes of S5 at 300 K, with medians weighted by the heat carried as particles
| Median frequency (THz) | Speed (km/s) | Lifetime (ps) | Mean free path (nm) |
| --- | --- | --- | --- |
| 2.6 | 1.37 | 4.5 | 7.2 |

Anharmonicity of S5
| T (K) | Width ÷ frequency, capped at 100%, mean by heat capacity | Heat capacity in overdamped modes | Anharmonic share of the rms force |
| --- | --- | --- | --- |
| 100 | 2.5% | 0.0% | 20% |
| 300 | 7.3% | 0.0% | 31% |
| 600 | 14.2% | 0.0% | 52% |

The potential's forces over r²SCAN+rVV10's, in a shaken cell of S5
| Part | Ratio | Rms miss |
| --- | --- | --- |
| Harmonic | 0.98 | 6% |
| Anharmonic | 0.92 | 10% |

Limits and warnings
The bar is the mean's alone, and covers the mesh and the range of the third-order constants, and the potential's difference from DFT. It doesn't cover the harmonic supercell's size, four-phonon scattering, the shift of frequencies with temperature or defects, which may matter more.
A screw axis or glide plane pairs bands on the zone's faces. Where the mesh has points there, their heat can be counted as coherence, so that share may be too high and the particle part too low. The total is hardly affected, but the figures for grains and free paths rest on the particle part.
The formula for the coherence counts beating within one layer, chain or molecular unit as flow, even where no force joins that unit to the next. So it can overstate the conductivity across weak bonds, and with it the mean, which the bar doesn't cover.
As relaxed in the potential, S5 has only the symmetry P-1 within the tolerance used, so tensors' entries that DFT's P2_1/c forbids, and small differences between its equal sites, shouldn't be trusted.
With the force constants interpolated between the supercell's own wave vectors, S5 has imaginary modes down to 0.15i THz, which are left out of any sum that meets them. At q = (1/2, 0, 0) in the conventional cell's reciprocal axes, interpolation gives 0.15i THz, and a supercell that holds that wave vector gives 0.16i THz. So the potential has a weak instability there, and values that hang on the lowest modes are unsure.
In S5 52% of the rms force at 600 K isn't harmonic, so its values at that temperature and above are rough.
No separate long-range electric term is added to the phonons, so the splitting of longitudinal from transverse optical modes is missing at Γ and rough near it.
The values are for a perfect crystal, and assume that the phase survives at each temperature.

Wall time and hardware
The test of anharmonicity, the third-order constants and phono3py's three runs, in the learned potential, for S5 (20 atoms in the cell): 505 s on one H100 and 20 CPU cores, both shared with up to five other calculations.
Three self-consistent points with forces in r²SCAN+rVV10 (VASP, without symmetry), for S5 (20 atoms in the cell): 20 min on 16 CPU cores.




Further known sources of error: the mesh of k-points or wave vectors.